# The study of a defect in HSE06 for S9: Ra2HoIn2I13

Its self-consistent runs, the preliminary ones and those for corrections included. Energies and band edges depend on the cutoff and k-points, and different programs and functionals share no zero. A gap that is reported also takes in k-points off these meshes
| Program | Functional | Cutoff (eV) | Cell | Å³/atom | k-points | Energy (eV) | Band edges on its mesh (eV) | Pressure (GPa) | Largest force (eV/Å) |
| --- | --- | --- | --- | --- | --- | --- | --- | --- | --- |
| VASP | r2scan (4f in the core) | 600 | Ra4Ho2In4I26 | 47.094 | 6 | −1099.74433 |  | 0.473 | 0.0382 |
| VASP | r2scan (4f in the core) | 600 | Ra4Ho2In4I26 | 47.094 | 20 | −1099.74622 |  | 0.474 | 0.0387 |
| VASP | r2scan (4f in the core) | 600 | Ra4Ho2In4I26 | 47.094 | 20 | −1099.74620 |  | 0.467 | 0.0368 |
| Our DFT code | hse06 (4f in the core) | 500 | Ra4Ho2In4I26 | 47.094 | 3 | −246858.54318 | 3.5961 6.7654 |  |  |
| VASP | r2scan (4f in the core) | 600 | Ra4Ho2In4I26 | 47.094 | 10 | −1099.74629 |  | 0.476 | 0.0389 |
| VASP | r2scan (4f in the core) | 330 | Ra4Ho2In4I26 | 47.094 | 10 | −1099.56411 |  | 0.398 | 0.0349 |
| VASP | r2scan+rvv10 (4f in the core) | 330 | Ra4Ho2In4I26 | 47.094 | 10 | −1089.37198 |  | −0.110 | 0.0299 |
| VASP | hse06 (4f in the core) | 330 | Ra4Ho2In4I26 | 47.094 | 1 | −125.70586 |  |  |  |
| Our DFT code | hse06 (4f in the core) | 500 | Ra4Ho2In4I26 | 47.094 | 1 | −246858.34490 | 3.5891 6.7729 |  |  |
| Our DFT code | pbesol (4f in the core) | 500 | Ra4Ho2In4I26 | 47.094 | 6 | −292304.16907 | 3.9882 6.0846 | −0.434 | 0.1919 |
| Our DFT code | pbesol (4f in the core) | 500 | Ra4Ho2In4I26 | 47.094 | 20 | −292304.17223 | 3.9880 6.0846 | −0.435 | 0.1914 |
| Our DFT code | pbesol (4f in the core) | 500 | Ra4Ho2In4I26 | 47.094 | 20 | −292304.17223 | 3.9880 6.0846 |  |  |
| Our DFT code | pbesol (4f in the core) | 500 | Ra4Ho2In4I26 | 47.094 | 7 | −292304.17162 | 3.9676 6.0846 |  |  |

Its other runs
| Program | Run | Functional | Cutoff or basis | Atoms | k-mesh | Charge | Energy (eV) | Levels round the gap (eV) |
| --- | --- | --- | --- | --- | --- | --- | --- | --- |
| VASP | supercell | pbesol | 300 eV | 72 | one point |  | −225.63561 | 1.051 1.061 3.321 3.329 |
| VASP | supercell | pbesol | 300 eV | 72 | one point | -1 | −221.81127 | 1.530 1.612 3.213 3.263 |
| VASP | supercell | pbesol | 300 eV | 72 | one point | -1 | −222.08577 | 1.093 1.168 3.215 3.252 |
| VASP | supercell | pbesol | 300 eV | 72 | one point | -1 | −222.08228 | 1.116 1.190 3.206 3.254 |
| VASP | supercell | pbesol | 300 eV | 72 | one point | +1 | −224.97862 | 1.143 1.166 2.255 3.244 |
| VASP | supercell | pbesol | 300 eV | 72 | one point | +1 | −224.71076 | 1.040 1.056 2.219 3.240 |
| VASP | supercell | pbesol | 300 eV | 72 | one point | +1 | −224.37346 | 1.092 1.147 2.076 3.017 |
| VASP | supercell | pbesol | 300 eV | 72 | one point | -1 | −222.09579 | 1.097 1.181 3.209 3.256 |
| VASP | supercell | pbesol | 300 eV | 72 | one point |  | −223.17907 | 0.958 0.969 3.257 3.302; 0.991 1.003 1.029 3.259 |
| VASP | supercell | pbesol | 300 eV | 72 | one point |  | −223.16235 | 1.008 1.043 3.271 3.310; 1.011 1.049 1.269 3.272 |
| VASP | supercell | pbesol | 300 eV | 72 | one point |  | −223.17932 | 0.960 0.974 3.256 3.304; 0.995 1.010 1.032 3.258 |
| VASP | supercell | r2scan+rvv10 | 330 eV | 72 | one point |  | −2178.75233 | 1.047 1.049 3.722 3.726 |
| VASP | supercell | r2scan+rvv10 | 330 eV | 72 | one point | -1 | −2162.74823 | 1.066 1.158 3.593 3.632 |
| VASP | supercell | r2scan+rvv10 | 330 eV | 72 | one point | +1 | −2165.09018 | 1.010 1.025 2.234 3.572 |
| VASP | supercell | r2scan+rvv10 | 330 eV | 72 | one point |  | −2163.80410 | 0.917 0.941 3.632 3.682; 0.975 0.993 1.016 3.635 |
| VASP | supercell distorted for a carrier | pbesol | 300 eV | 72 | one point | -1 | −221.46231 | 1.353 2.215 3.156 3.221 |
| VASP | supercell distorted for a carrier | pbesol | 300 eV | 72 | one point | -1 | −221.23341 | 1.454 2.453 3.147 3.227 |
| VASP | supercell distorted for a carrier | pbesol | 300 eV | 72 | one point | -1 | −221.45913 | 1.375 2.212 3.156 3.221 |
| VASP | supercell distorted for a carrier | pbesol | 300 eV | 72 | one point | -1 | −221.34262 | 1.436 2.323 3.186 3.237 |
| VASP | supercell distorted for a carrier | pbesol | 300 eV | 72 | one point | -1 | −221.30281 | 1.420 2.378 3.143 3.218 |
| VASP | supercell distorted for a carrier | r2scan+rvv10 | 330 eV | 72 | one point | -1 | −2162.11606 | 1.357 2.132 3.536 3.583 |
| VASP | supercell | pbesol | 300 eV | 72 | one point | -1 | −222.09258 | 1.095 1.204 3.212 3.252 |
| VASP | supercell | pbesol | 300 eV | 72 | one point |  | −225.62967 | 1.050 1.062 3.325 3.333 |
| VASP | supercell | hse06 | 330 eV | 72 | one point | +1 | −250.30686 | 0.616 0.631 2.462 3.783 |
| VASP | supercell | hse06 | 330 eV | 72 | one point |  | −251.68753 | 0.655 0.656 3.929 3.943 |
| VASP | supercell | hse06 | 330 eV | 72 | one point | -1 | −247.86904 | 0.669 0.753 3.812 3.852 |
| VASP | supercell | hse06 | 330 eV | 72 | one point |  | −248.79167 | 0.613 0.652 3.732 3.908; 0.614 0.656 1.307 3.765 |
